# Local structure and the atoms' vibrations: Na3Hg2HN6O19, polymorph S16

The nominal charges in Na3Hg2HN6O19 are Na +1, Hg +2, H +1, N +5 and O -2.

Local structure and the atoms' vibrations of polymorph S16: near contacts, from the learned potential's harmonic phonons
| Pair | Contacts in the primitive cell | Mean length (Å) | Static variance (Å²) | Thermal σ² at 20 K (Å²) | At 300 K | Range of lengths (Å) | Range of σ² at 300 K |
| --- | --- | --- | --- | --- | --- | --- | --- |
| H–O | 2 | 0.975 | 0.0000 | 0.0050 | 0.0050 | 0.972 to 0.978 | 0.0049 to 0.0051 |
| Na–H from 2.62 Å | 2 | 2.636 | 0.0004 | 0.0219 | 0.0306 | 2.617 to 2.655 | 0.0295 to 0.0318 |
| Na–H from 3.13 Å | 1 | 3.135 | 0.0000 | 0.0278 | 0.0634 | 3.135 to 3.135 | 0.0634 to 0.0634 |
| Hg–H | 3 | 2.511 | 0.0057 | 0.0135 | 0.0149 | 2.426 to 2.610 | 0.0123 to 0.0178 |
| N–O | 36 | 1.251 | 0.0006 | 0.0017 | 0.0018 | 1.212 to 1.312 | 0.0016 to 0.0021 |
| Na–N | 33 | 3.240 | 0.0575 | 0.0075 | 0.0267 | 2.836 to 3.740 | 0.0132 to 0.0648 |
| Na–O | 42 | 2.465 | 0.0128 | 0.0086 | 0.0276 | 2.305 to 2.733 | 0.0109 to 0.0749 |
| Hg–O | 17 | 2.326 | 0.0434 | 0.0041 | 0.0130 | 1.977 to 2.608 | 0.0022 to 0.0316 |

The atoms' vibrations in S16, where β is the reduced partition function ratio for a nominal isotope one unit heavier than the element's mean mass
| Element | Kinetic energy at 300 K (meV) | Mean force constant (N/m) | 1000 ln β per mass unit at 300 K | At 600 K |
| --- | --- | --- | --- | --- |
| H | 162.82 | 272 | 2389.48 | 957.56 |
| N | 95.44 | 961 | 146.06 | 48.10 |
| O | 60.85 | 387 | 50.22 | 15.47 |
| Na | 41.19 | 45 | 3.88 | 0.99 |
| Hg | 39.80 | 173 | 0.20 | 0.05 |

Limits and warnings
The motion is harmonic, so the peaks are symmetric. These values have no error bar of their own.
With the force constants interpolated between the supercell's own wave vectors, S16 has imaginary modes down to 0.14i THz, which are left out of any sum that meets them. At q = (0, 1/8, 1/8) in the conventional cell's reciprocal axes, interpolation gives 0.14i THz, and a supercell that holds that wave vector gives 0.27 THz. So that mode is an artefact of the interpolation.
In S16 41% of the rms force at 300 K isn't harmonic, so its values at that temperature and above are rough.
For H in S16 43% of the rms force isn't harmonic at 100 K, so that element's motion is rough from there.
No separate long-range electric term is added to the phonons, so the splitting of longitudinal from transverse optical modes is missing at Γ and rough near it.
The Na–O shell has no clear end, as the next distance after 2.733 Å is 2.919 Å.
The Hg–O shell has no clear end, as the next distance after 2.608 Å is 2.743 Å.
A shell ends at the widest gap in its distances that begins within 1.35 times the shortest. For loose contacts a small change of structure can move that end far, so their counts and means can't be compared between polymorphs. The Na–H contacts stop at 3.135 Å, and the next is at 3.815 Å. The Hg–H contacts stop at 2.610 Å, and the next is at 3.805 Å.
Neutrons are strongly absorbed by natural Hg, and that absorption is left out.
Hydrogen's ln β is rough, since it is first order in a mass that doubles.

Wall time and hardware
The phonons, the pair distributions and the neutron spectra together, in the learned potential, for S16 (62 atoms in the cell): 158 s on one H100 and 20 CPU cores, both shared with up to five other calculations.
